# A search for the first reaction for F1-1: SmMgScInF11

Its self-consistent runs, the preliminary ones and those for corrections included. Energies and band edges depend on the cutoff and k-points, and different programs and functionals share no zero
| Program | Functional | Cutoff (eV) | Cell | Å³/atom | k-points | Energy (eV) | Pressure (GPa) | Largest force (eV/Å) |
| --- | --- | --- | --- | --- | --- | --- | --- | --- |
| VASP | r2scan+rvv10 (spin) | 500 | Mg2F4 | 10.788 | 20 | −42.61829 |  | 0.0567 |
| VASP | r2scan+rvv10 | 600 | Mg2F4 | 10.663 | 16 | −42.62235 | −0.072 | 0.0026 |
| VASP | r2scan+rvv10 | 600 | Mg2F4 | 10.663 | 63 | −42.62247 | −0.071 | 0.0030 |
| VASP | r2scan+rvv10 (spin, 4f in the core) | 500 | Sm4F12 | 12.897 | 10 | −224.14720 |  | 0.0607 |
| VASP | r2scan+rvv10 (4f in the core) | 600 | Sm4F12 | 12.685 | 9 | −224.14109 | 0.087 | 0.0051 |
| VASP | r2scan+rvv10 (4f in the core) | 600 | Sm4F12 | 12.685 | 24 | −224.14119 | 0.059 | 0.0050 |
| VASP | r2scan+rvv10 (spin) | 500 | Sc1F6In1 | 15.973 | 10 | −81.02735 |  | 0.0714 |
| VASP | r2scan+rvv10 | 600 | Sc1F6In1 | 13.878 | 6 | −81.07541 | 0.000 | 0.0016 |
| VASP | r2scan+rvv10 | 600 | Sc1F6In1 | 13.975 | 6 | −81.07574 | 0.011 | 0.0020 |
| VASP | r2scan+rvv10 | 600 | Sc1F6In1 | 13.975 | 36 | −81.07621 | −0.031 | 0.0010 |
| VASP | r2scan+rvv10 (spin) | 500 | In4F12 | 11.541 | 10 | −167.97081 |  | 0.0857 |
| VASP | r2scan+rvv10 | 600 | In4F12 | 11.228 | 10 | −167.97014 | −0.034 | 0.0046 |
| VASP | r2scan+rvv10 | 600 | In4F12 | 11.228 | 30 | −167.97254 | −0.008 | 0.0065 |
| VASP | r2scan+rvv10 (spin) | 500 | Sc2F6 | 16.344 | 10 | −78.19712 |  | 0.0043 |
| VASP | r2scan+rvv10 | 600 | Sc2F6 | 14.104 | 6 | −78.24207 | −0.110 | 0.0072 |
| VASP | r2scan+rvv10 | 600 | Sc2F6 | 14.142 | 6 | −78.24328 | −0.002 | 0.0001 |
| VASP | r2scan+rvv10 | 600 | Sc2F6 | 14.142 | 32 | −78.24263 | 0.025 | 0.0001 |
| VASP | r2scan+rvv10 (spin) | 500 | In2F6 | 14.579 | 10 | −83.92895 |  | 0.0014 |
| VASP | r2scan+rvv10 | 600 | In2F6 | 13.988 | 6 | −83.92768 | −0.012 | 0.0068 |
| VASP | r2scan+rvv10 | 600 | In2F6 | 13.988 | 28 | −83.92786 | −0.017 | 0.0053 |
| VASP | r2scan+rvv10 (spin) | 500 | F2H2 | 8.729 | 34 | −19.13009 |  | 0.0816 |
| VASP | r2scan+rvv10 | 600 | F2H2 | 8.233 | 24 | −19.13858 | 0.002 | 0.0064 |
| VASP | r2scan+rvv10 | 600 | F2H2 | 8.233 | 111 | −19.13857 | −0.187 | 0.0071 |
| VASP | r2scan+rvv10 (spin) | 500 | F6In4 | 18.150 | 13 | −128.35818 |  | 0.2656 |
| VASP | r2scan+rvv10 | 600 | F6In4 | 17.528 | 9 | −128.39790 | 0.016 | 0.0175 |
| VASP | r2scan+rvv10 | 600 | F6In4 | 17.528 | 40 | −128.39671 | −0.049 | 0.0239 |
| VASP | r2scan+rvv10 (spin) | 500 | Mg2F4 | 10.794 | 15 | −42.63151 |  | 0.0286 |
| VASP | r2scan+rvv10 | 600 | Mg2F4 | 10.663 | 12 | −42.62252 | −0.068 | 0.0003 |
| VASP | r2scan+rvv10 | 600 | Mg2F4 | 10.663 | 42 | −42.62253 | −0.066 | 0.0005 |
